# Local structure and the atoms' vibrations: Cs15Na3Nb2V2AsPO24, polymorph S321

The nominal charges in Cs15Na3Nb2V2AsPO24 are Cs +1, Na +1, Nb +5, V +5, As +5, P +5 and O -2.

Local structure and the atoms' vibrations of polymorph S321: near contacts, from the learned potential's harmonic phonons
| Pair | Contacts in the primitive cell | Mean length (Å) | Static variance (Å²) | Thermal σ² at 20 K (Å²) | At 300 K | Range of lengths (Å) | Range of σ² at 300 K |
| --- | --- | --- | --- | --- | --- | --- | --- |
| Na–O | 12 | 2.307 | 0.0048 | 0.0061 | 0.0151 | 2.210 to 2.478 | 0.0091 to 0.0291 |
| P–O | 4 | 1.551 | 0.0000 | 0.0016 | 0.0017 | 1.548 to 1.555 | 0.0017 to 0.0017 |
| V–O | 8 | 1.723 | 0.0001 | 0.0017 | 0.0019 | 1.712 to 1.738 | 0.0018 to 0.0020 |
| As–O | 4 | 1.692 | 0.0000 | 0.0016 | 0.0017 | 1.690 to 1.694 | 0.0016 to 0.0017 |
| Nb–O | 8 | 1.850 | 0.0001 | 0.0016 | 0.0018 | 1.842 to 1.866 | 0.0018 to 0.0018 |
| Cs–O | 109 | 3.195 | 0.0424 | 0.0084 | 0.0445 | 2.793 to 3.638 | 0.0116 to 0.1653 |
| Cs–Na | 11 | 3.422 | 0.0096 | 0.0060 | 0.0267 | 3.251 to 3.575 | 0.0175 to 0.0383 |

The atoms' vibrations in S321, where β is the reduced partition function ratio for a nominal isotope one unit heavier than the element's mean mass
| Element | Kinetic energy at 300 K (meV) | Mean force constant (N/m) | 1000 ln β per mass unit at 300 K | At 600 K |
| --- | --- | --- | --- | --- |
| O | 53.19 | 218 | 32.81 | 9.28 |
| Na | 42.04 | 61 | 5.26 | 1.34 |
| P | 69.40 | 977 | 37.04 | 11.10 |
| V | 55.09 | 790 | 12.15 | 3.46 |
| As | 50.44 | 820 | 5.94 | 1.67 |
| Nb | 47.74 | 768 | 3.69 | 1.03 |
| Cs | 39.18 | 42 | 0.11 | 0.03 |

Limits and warnings
The motion is harmonic, so the peaks are symmetric. These values have no error bar of their own.
With the force constants interpolated between the supercell's own wave vectors, S321 has imaginary modes down to 0.06i THz, which are left out of any sum that meets them. At q = (0, 0, 1/2) in the conventional cell's reciprocal axes, interpolation gives 0.06i THz, and a supercell that holds that wave vector gives 0.28 THz. So that mode is an artefact of the interpolation.
In S321 46% of the rms force at 300 K isn't harmonic, so its values at that temperature and above are rough.
No separate long-range electric term is added to the phonons, so the splitting of longitudinal from transverse optical modes is missing at Γ and rough near it.
The Cs–O shell has no clear end, as the next distance after 3.638 Å is 3.711 Å.
The list of Cs–Na contacts stops at a gap after 3.575 Å. The next, at 3.820 Å, is still a close one, so the count doesn't give the coordination number.

Wall time and hardware
The phonons, the pair distributions and the neutron spectra together, in the learned potential, for S321 (48 atoms in the cell): 58 s on one H100 and 20 CPU cores, both shared with up to five other calculations.
